# More states and competing phases in DFT: Ce2CuSi3S9F

DFT here is VASP in r²SCAN+rVV10.

Cu5Si2S7, as DFT relaxed it:
C2; a 11.451, b 5.257, c 8.094, α 90.0, β 98.7, γ 90.0
Cu 2b 0.000 0.772 0.500
Cu 4c 0.642 0.256 0.935
Cu 4c 0.790 0.265 0.359
Si 4c 0.926 0.279 0.782
S 2a 0.000 0.037 0.000
S 4c 0.859 0.025 0.586
S 4c 0.565 0.009 0.718
S 4c 0.786 0.499 0.852
Si has 4 S at 2.12–2.23 Å; Cu has 4 S at 2.25–2.31 Å.

The relaxation of Cu5Si2S7 on the coarser k-mesh, printed by the script:
step   energy/eV  volume/Å³  force/(eV/Å)  pressure/GPa  cycles
   1  -132.73145    243.869        0.0999        -1.044      12
   2   -132.7554    240.836        0.0186         0.035      16

VASP's OSZICAR for Cu5Si2S7, on the final 7×6×4 k-mesh:
       N       E                     dE             d eps       ncg     rms          rms(c)
DAV:   1    -0.133651257743E+03   -0.13365E+03   -0.81761E+00 20488   0.300E+01    0.110E+01
DAV:   2    -0.133243992140E+03    0.40727E+00   -0.10470E+01 16832   0.576E+01    0.844E+00
DAV:   3    -0.132784703799E+03    0.45929E+00   -0.30317E+00 15936   0.302E+01    0.338E+00
DAV:   4    -0.132758514298E+03    0.26190E-01   -0.71359E-01 19624   0.124E+01    0.183E+00
DAV:   5    -0.132772541364E+03   -0.14027E-01   -0.11971E-01 19136   0.323E+00    0.140E+00
DAV:   6    -0.132772409002E+03    0.13236E-03   -0.58515E-02 15240   0.518E+00    0.782E-01
DAV:   7    -0.132769133437E+03    0.32756E-02   -0.20734E-02 15344   0.357E+00    0.400E-01
DAV:   8    -0.132769110752E+03    0.22685E-04   -0.47340E-03 19704   0.673E-01    0.149E-01
DAV:   9    -0.132769111306E+03   -0.55402E-06   -0.53356E-04 22176   0.217E-01    0.837E-02
DAV:  10    -0.132769110622E+03    0.68341E-06   -0.81165E-05 17704   0.937E-02    0.386E-02
DAV:  11    -0.132769103429E+03    0.71938E-05   -0.13767E-05  9392   0.508E-02    0.126E-02
DAV:  12    -0.132769103630E+03   -0.20097E-06   -0.95568E-06  9384   0.284E-02
   1 F= -.13276910E+03 E0= -.13275109E+03  d E =-.360335E-01

Cu3SiS4, as DFT relaxed it:
I-42m; a 5.169, b 5.169, c 10.307, α 90.0, β 90.0, γ 90.0
Cu 2b 0.500 0.500 0.000
Cu 4d 0.500 0.000 0.750
Si 2a 0.000 0.000 0.000
S 8i 0.261 0.739 0.621
Si has 4 S at 2.15 Å; Cu has 4 S at 2.26–2.28 Å.

The relaxation of Cu3SiS4 on the coarser k-mesh, printed by the script:
step  energy/eV  volume/Å³  force/(eV/Å)  pressure/GPa  cycles
   1  -75.99467    139.163         0.068        -1.008      25
   2  -75.99999    137.714        0.0092         0.028      13

VASP's OSZICAR for Cu3SiS4, on the final 7×7×7 k-mesh:
       N       E                     dE             d eps       ncg     rms          rms(c)
DAV:   1     0.493505514230E+03    0.49351E+03   -0.30491E+04  7040   0.152E+03
DAV:   2    -0.535326519068E+02   -0.54704E+03   -0.50086E+03  8104   0.404E+02
DAV:   3    -0.918208294174E+02   -0.38288E+02   -0.36612E+02  8812   0.121E+02
DAV:   4    -0.945918331637E+02   -0.27710E+01   -0.27443E+01 11724   0.347E+01
DAV:   5    -0.946551685530E+02   -0.63335E-01   -0.63178E-01  8696   0.504E+00
DAV:   6    -0.946608403874E+02   -0.56718E-02   -0.56688E-02 12336   0.137E+00    0.188E+01
DAV:   7    -0.765851494785E+02    0.18076E+02   -0.39132E+01  9228   0.790E+01    0.204E+01
DAV:   8    -0.762007373349E+02    0.38441E+00   -0.27463E+00  9620   0.213E+01    0.136E+01
DAV:   9    -0.760960441621E+02    0.10469E+00   -0.21823E+00 10092   0.218E+01    0.413E+00
DAV:  10    -0.760416379493E+02    0.54406E-01   -0.35416E-01 12060   0.760E+00    0.190E+00
DAV:  11    -0.760247297866E+02    0.16908E-01   -0.13211E-01 12268   0.473E+00    0.692E-01
DAV:  12    -0.760233025063E+02    0.14273E-02   -0.13301E-02  9668   0.945E-01    0.478E-01
DAV:  13    -0.760197327777E+02    0.35697E-02   -0.12457E-02 11292   0.117E+00    0.289E-01
DAV:  14    -0.760198485367E+02   -0.11576E-03   -0.23074E-03  8520   0.323E-01    0.159E-01
DAV:  15    -0.760198961005E+02   -0.47564E-04   -0.13100E-04 11504   0.105E-01    0.131E-01
DAV:  16    -0.760200635987E+02   -0.16750E-03   -0.15774E-04 10164   0.136E-01    0.518E-02
DAV:  17    -0.760201163912E+02   -0.52792E-04   -0.14728E-04 10784   0.148E-01    0.355E-02
DAV:  18    -0.760201205123E+02   -0.41211E-05   -0.18725E-05  8440   0.338E-02    0.432E-02
DAV:  19    -0.760201252706E+02   -0.47583E-05   -0.20799E-06  4404   0.188E-02    0.391E-02
DAV:  20    -0.760201357841E+02   -0.10514E-04   -0.84395E-06  7348   0.299E-02    0.372E-02
DAV:  21    -0.760201401775E+02   -0.43933E-05   -0.32291E-06  4332   0.173E-02    0.363E-02
DAV:  22    -0.760201441500E+02   -0.39726E-05   -0.21797E-06  4324   0.133E-02    0.337E-02
DAV:  23    -0.760201471231E+02   -0.29731E-05   -0.21754E-06  4228   0.107E-02    0.322E-02
DAV:  24    -0.760201495217E+02   -0.23985E-05   -0.14089E-06  4228   0.930E-03
   1 F= -.76020150E+02 E0= -.76005172E+02  d E =-.299557E-01  mag=     0.0356

Ce2SF4, as DFT relaxed it:
R-3m; a 4.103, b 4.103, c 22.272, α 90.0, β 90.0, γ 120.0
Ce 6c 0.000 0.000 0.246
S 3a 0.000 0.000 0.000
F 6c 0.000 0.000 0.139
F 6c 0.333 0.667 0.096
Ce has 10 S/F at 2.38–3.07 Å.

The relaxation of Ce2SF4 on the coarser k-mesh, printed by the script:
step   energy/eV  volume/Å³  force/(eV/Å)  pressure/GPa  cycles
   1  -107.73281    109.437        0.0626        -1.045      22
   2  -107.73907    108.243        0.0116        -0.006      13

VASP's OSZICAR for Ce2SF4, on the final 10×10×5 k-mesh:
       N       E                     dE             d eps       ncg     rms          rms(c)
DAV:   1     0.829678411724E+03    0.82968E+03   -0.28089E+04 16684   0.189E+03
DAV:   2     0.106768435125E+03   -0.72291E+03   -0.61383E+03 23951   0.635E+02
DAV:   3    -0.100238274278E+03   -0.20701E+03   -0.18981E+03 24461   0.297E+02
DAV:   4    -0.126953661355E+03   -0.26715E+02   -0.26404E+02 23921   0.131E+02
DAV:   5    -0.128609962699E+03   -0.16563E+01   -0.16276E+01 28227   0.322E+01
DAV:   6    -0.128693251147E+03   -0.83288E-01   -0.79619E-01 27654   0.566E+00    0.326E+01
DAV:   7    -0.108183431957E+03    0.20510E+02   -0.34041E+00 19777   0.175E+01    0.229E+01
DAV:   8    -0.107996254511E+03    0.18718E+00   -0.21270E+01 29552   0.356E+01    0.177E+01
DAV:   9    -0.108313382951E+03   -0.31713E+00   -0.10343E+00 23209   0.781E+00    0.236E+01
DAV:  10    -0.107690018237E+03    0.62336E+00   -0.12990E+00 29088   0.984E+00    0.300E+01
DAV:  11    -0.107639478224E+03    0.50540E-01   -0.11931E+00 26452   0.116E+01    0.454E+00
DAV:  12    -0.107705209199E+03   -0.65731E-01   -0.99671E-02 26149   0.258E+00    0.869E+00
DAV:  13    -0.107771308220E+03   -0.66099E-01   -0.30031E-02 30322   0.186E+00    0.702E+00
DAV:  14    -0.107779154707E+03   -0.78465E-02   -0.14529E-02 28194   0.104E+00    0.756E+00
DAV:  15    -0.107781455262E+03   -0.23006E-02   -0.13398E-02 29391   0.105E+00    0.254E+00
DAV:  16    -0.107782334232E+03   -0.87897E-03   -0.25625E-03 27644   0.384E-01    0.256E-01
DAV:  17    -0.107782563633E+03   -0.22940E-03   -0.45064E-04 24339   0.227E-01    0.289E-01
DAV:  18    -0.107782613238E+03   -0.49605E-04   -0.23833E-04 28140   0.134E-01    0.941E-02
DAV:  19    -0.107782644857E+03   -0.31620E-04   -0.10107E-04 28642   0.925E-02    0.329E-02
DAV:  20    -0.107782645743E+03   -0.88566E-06   -0.76986E-06 18128   0.268E-02
   1 F= -.10778265E+03 E0= -.10773898E+03  d E =-.873322E-01  mag=     2.0000
